# A shear to the peak of the stress for NbCrO4: Eu3Nb4CrO16

Its self-consistent runs, the preliminary ones and those for corrections included. Energies and band edges depend on the program, functional, cutoff and k-points. A gap that is reported also takes in k-points off these meshes. This build of our DFT code has its own zero of energy, so its totals and levels can't be compared with an earlier build's, and its gaps can differ too
| Program | Functional | Cutoff (eV) | Cell | Å³/atom | k-points | Energy (eV) | Band edges on its mesh (eV) | Pressure (GPa) | Largest force (eV/Å) |
| --- | --- | --- | --- | --- | --- | --- | --- | --- | --- |
| Our DFT code | r2scan+rvv10 (spin) | 500 | Cr4Nb4O16 | 10.573 | 14 | −231.86982 | −5.0353 −3.1234 | −0.475 | 0.0145 |
| Our DFT code | r2scan+rvv10 (spin) | 500 | Cr4Nb4O16 | 10.551 | 14 | −231.87072 | −5.0255 −3.1164 | −0.003 | 0.0019 |
| Our DFT code | r2scan+rvv10 (spin) | 500 | Cr4Nb4O16 | 10.551 | 48 | −231.87068 | −5.0125 −3.1164 | −0.003 | 0.0019 |
| Our DFT code | r2scan+rvv10 (spin) | 500 | Cr4Nb4O16 | 10.551 | 31 | −231.85979 | −5.0130 −3.1129 | 0.032 | 0.0008 |
| Our DFT code | r2scan+rvv10 (spin) | 500 | Cr4Nb4O16 | 10.657 | 31 | −231.83460 | −5.0530 −3.1323 | −2.127 | 0.0007 |
| Our DFT code | r2scan+rvv10 (spin) | 500 | Cr4Nb4O16 | 10.657 | 31 | −231.82914 | −5.0342 −3.1458 | −2.278 | 0.0004 |
| Our DFT code | r2scan+rvv10 (spin) | 500 | Cr4Nb4O16 | 10.657 | 31 | −231.83729 | −5.0512 −3.1345 | −2.112 | 0.0004 |
| Our DFT code | r2scan+rvv10 (spin) | 500 | Cr4Nb4O16 | 10.551 | 31 | −231.84681 | −5.0125 −3.1160 | 0.015 | 0.0020 |
| Our DFT code | r2scan+rvv10 (spin) | 500 | Cr4Nb4O16 | 10.551 | 31 | −231.85118 | −5.0232 −3.1304 | 0.329 | 0.0002 |
| Our DFT code | r2scan+rvv10 (spin) | 500 | Cr4Nb4O16 | 10.553 | 31 | −231.86098 | −5.0144 −3.1121 | −0.003 | 0.0006 |
| Our DFT code | r2scan+rvv10 (spin) | 500 | Cr4Nb4O16 | 10.559 | 31 | −231.71038 | −5.0144 −3.0558 | 0.385 | 0.0002 |
| Our DFT code | r2scan+rvv10 (spin) | 500 | Cr4Nb4O16 | 10.581 | 31 | −231.71226 | −5.0240 −3.0630 | 0.001 | 0.0008 |
| Our DFT code | r2scan+rvv10 (spin) | 500 | Cr4Nb4O16 | 10.618 | 31 | −231.23098 | −5.0291 −2.9654 | 0.681 | 0.0105 |
| Our DFT code | r2scan+rvv10 (spin) | 500 | Cr4Nb4O16 | 10.653 | 31 | −231.23847 | −5.0435 −2.9722 | 0.052 | 0.0049 |
| Our DFT code | r2scan+rvv10 (spin) | 500 | Cr4Nb4O16 | 10.656 | 31 | −231.23911 | −5.0439 −2.9720 | −0.008 | 0.0100 |
| Our DFT code | r2scan+rvv10 (spin) | 500 | Cr4Nb4O16 | 10.731 | 31 | −230.55928 | −5.0329 −2.8846 | 1.194 | 0.0040 |
| Our DFT code | r2scan+rvv10 (spin) | 500 | Cr4Nb4O16 | 10.787 | 31 | −230.58765 | −5.0460 −2.8733 | 0.407 | 0.0090 |
| Our DFT code | r2scan+rvv10 (spin) | 500 | Cr4Nb4O16 | 10.821 | 31 | −230.60124 | −5.0482 −2.8645 | 0.004 | 0.0029 |
| Our DFT code | r2scan+rvv10 (spin) | 500 | Cr4Nb4O16 | 10.823 | 31 | −230.60282 | −5.0480 −2.8644 | −0.021 | 0.0093 |
| Our DFT code | r2scan+rvv10 (spin) | 500 | Cr4Nb4O16 | 10.988 | 31 | −230.08857 | −4.9879 −2.7877 | 0.894 | 0.0056 |
| Our DFT code | r2scan+rvv10 (spin) | 500 | Cr4Nb4O16 | 11.045 | 31 | −230.11770 | −5.0016 −2.7893 | 0.262 | 0.0028 |
| Our DFT code | r2scan+rvv10 (spin) | 500 | Cr4Nb4O16 | 11.068 | 31 | −230.12142 | −5.0052 −2.7915 | 0.064 | 0.0111 |
| Our DFT code | r2scan+rvv10 (spin) | 500 | Cr4Nb4O16 | 11.093 | 31 | −230.12579 | −5.0103 −2.7944 | −0.040 | 0.0059 |
| Our DFT code | r2scan+rvv10 (spin) | 500 | Cr4Nb4O16 | 11.092 | 31 | −230.12547 | −5.0084 −2.7944 | −0.032 | 0.0085 |
| Our DFT code | r2scan+rvv10 (spin) | 500 | Cr4Nb4O16 | 10.906 | 31 | −230.32381 | −5.0218 −2.8201 | 0.553 | 0.0029 |
| Our DFT code | r2scan+rvv10 (spin) | 500 | Cr4Nb4O16 | 10.942 | 31 | −230.33846 | −5.0306 −2.8185 | 0.163 | 0.0044 |
| Our DFT code | r2scan+rvv10 (spin) | 500 | Cr4Nb4O16 | 10.958 | 31 | −230.34119 | −5.0358 −2.8199 | −0.022 | 0.0102 |
| Our DFT code | r2scan+rvv10 (spin) | 500 | Cr4Nb4O16 | 10.740 | 31 | −230.92189 | −5.0540 −2.9194 | −0.305 | 0.0085 |
| Our DFT code | r2scan+rvv10 (spin) | 500 | Cr4Nb4O16 | 10.725 | 31 | −230.92060 | −5.0510 −2.9228 | −0.089 | 0.0060 |
| Our DFT code | r2scan+rvv10 (spin) | 500 | Cr4Nb4O16 | 10.718 | 31 | −230.91910 | −5.0483 −2.9236 | 0.010 | 0.0101 |
| Our DFT code | r2scan+rvv10 (spin) | 500 | Cr4Nb4O16 | 10.891 | 31 | −230.46477 | −5.0413 −2.8395 | 0.015 | 0.0085 |
